# Phonons of F1-1 in DFT: LiErAlPbBr9

Calculated with VASP (r²SCAN+rVV10) and phonopy.

## The displacements

| Run | Atom | Displacement (Å) | Energy above the undisplaced cell (meV) | Restoring force over displacement (eV/Å²) | Electronic steps |
| --- | --- | --- | --- | --- | --- |
| 1 | Li 1 | 0.0200 −0.0000 0.0000 | 0.44 | 1.670 | 12 |
| 2 | Li 1 | 0.0002 0.0200 −0.0000 | 0.46 | 2.143 | 11 |
| 3 | Li 1 | 0.0037 0.0020 0.0196 | 0.28 | 1.317 | 11 |
| 4 | Li 2 | 0.0200 −0.0000 0.0000 | 0.32 | 1.320 | 11 |
| 5 | Li 2 | 0.0002 0.0200 −0.0000 | 0.02 | 0.112 | 40 |
| 6 | Li 2 | 0.0037 0.0020 0.0196 | 0.15 | 2.343 | 40 |
| 7 | Al 3 | 0.0200 −0.0000 0.0000 | 2.90 | 14.692 | 11 |
| 8 | Al 3 | 0.0002 0.0200 −0.0000 | 2.44 | 11.727 | 11 |
| 9 | Al 3 | 0.0037 0.0020 0.0196 | 2.55 | 12.043 | 12 |
| 10 | Al 4 | 0.0200 −0.0000 0.0000 | 2.97 | 14.794 | 11 |
| 11 | Al 4 | 0.0002 0.0200 −0.0000 | 2.51 | 12.459 | 11 |
| 12 | Al 4 | 0.0037 0.0020 0.0196 | 2.35 | 12.072 | 11 |
| 13 | Br 5 | 0.0200 −0.0000 0.0000 | 0.49 | 2.181 | 11 |
| 14 | Br 5 | 0.0002 0.0200 −0.0000 | 0.97 | 4.580 | 11 |
| 15 | Br 5 | 0.0037 0.0020 0.0196 | 0.35 | 2.461 | 11 |
| 16 | Br 6 | 0.0200 −0.0000 0.0000 | 1.05 | 5.310 | 11 |
| 17 | Br 6 | 0.0002 0.0200 −0.0000 | 0.34 | 2.177 | 11 |
| 18 | Br 6 | 0.0037 0.0020 0.0196 | 0.99 | 5.004 | 11 |
| 19 | Br 7 | 0.0200 −0.0000 0.0000 | 1.51 | 7.238 | 11 |
| 20 | Br 7 | 0.0002 0.0200 −0.0000 | 1.20 | 6.254 | 11 |
| 21 | Br 7 | 0.0037 0.0020 0.0196 | 0.36 | 1.344 | 11 |
| 22 | Br 8 | 0.0200 −0.0000 0.0000 | 0.43 | 2.214 | 11 |
| 23 | Br 8 | 0.0002 0.0200 −0.0000 | 0.73 | 3.880 | 11 |
| 24 | Br 8 | 0.0037 0.0020 0.0196 | 1.24 | 5.583 | 11 |
| 25 | Br 9 | 0.0200 −0.0000 0.0000 | 0.85 | 4.240 | 11 |
| 26 | Br 9 | 0.0002 0.0200 −0.0000 | 0.50 | 2.555 | 11 |
| 27 | Br 9 | 0.0037 0.0020 0.0196 | 1.94 | 9.688 | 11 |
| 28 | Br 10 | 0.0200 −0.0000 0.0000 | 0.74 | 4.135 | 11 |
| 29 | Br 10 | 0.0002 0.0200 −0.0000 | 1.17 | 5.273 | 11 |
| 30 | Br 10 | 0.0037 0.0020 0.0196 | 0.41 | 1.969 | 11 |
| 31 | Br 11 | 0.0200 −0.0000 0.0000 | 0.44 | 2.476 | 11 |
| 32 | Br 11 | 0.0002 0.0200 −0.0000 | 1.20 | 5.524 | 11 |
| 33 | Br 11 | 0.0037 0.0020 0.0196 | 0.53 | 2.499 | 11 |
| 34 | Br 12 | 0.0200 −0.0000 0.0000 | 0.89 | 4.056 | 11 |
| 35 | Br 12 | 0.0002 0.0200 −0.0000 | 0.55 | 2.800 | 11 |
| 36 | Br 12 | 0.0037 0.0020 0.0196 | 1.02 | 5.492 | 11 |
| 37 | Br 13 | 0.0200 −0.0000 0.0000 | 0.82 | 4.224 | 11 |
| 38 | Br 13 | 0.0002 0.0200 −0.0000 | 1.03 | 5.755 | 11 |
| 39 | Br 13 | 0.0037 0.0020 0.0196 | 0.33 | 1.456 | 11 |
| 40 | Br 14 | 0.0200 −0.0000 0.0000 | 0.35 | 2.554 | 11 |
| 41 | Br 14 | 0.0002 0.0200 −0.0000 | 0.50 | 2.392 | 11 |
| 42 | Br 14 | 0.0037 0.0020 0.0196 | 0.82 | 5.006 | 11 |
| 43 | Br 15 | 0.0200 −0.0000 0.0000 | 0.88 | 4.569 | 11 |
| 44 | Br 15 | 0.0002 0.0200 −0.0000 | 0.39 | 2.363 | 11 |
| 45 | Br 15 | 0.0037 0.0020 0.0196 | 1.29 | 5.319 | 11 |
| 46 | Br 16 | 0.0200 −0.0000 0.0000 | 0.46 | 2.899 | 11 |
| 47 | Br 16 | 0.0002 0.0200 −0.0000 | 1.87 | 9.252 | 11 |
| 48 | Br 16 | 0.0037 0.0020 0.0196 | 0.56 | 1.978 | 11 |
| 49 | Br 17 | 0.0200 −0.0000 0.0000 | 1.59 | 8.037 | 11 |
| 50 | Br 17 | 0.0002 0.0200 −0.0000 | 1.22 | 5.776 | 11 |
| 51 | Br 17 | 0.0037 0.0020 0.0196 | 0.20 | 1.379 | 11 |
| 52 | Br 18 | 0.0200 −0.0000 0.0000 | 0.64 | 2.600 | 11 |
| 53 | Br 18 | 0.0002 0.0200 −0.0000 | 1.01 | 5.291 | 11 |
| 54 | Br 18 | 0.0037 0.0020 0.0196 | 0.94 | 4.142 | 11 |
| 55 | Br 19 | 0.0200 −0.0000 0.0000 | 0.66 | 2.700 | 11 |
| 56 | Br 19 | 0.0002 0.0200 −0.0000 | 0.54 | 2.750 | 11 |
| 57 | Br 19 | 0.0037 0.0020 0.0196 | 1.33 | 6.805 | 11 |
| 58 | Br 20 | 0.0200 −0.0000 0.0000 | 0.82 | 4.349 | 11 |
| 59 | Br 20 | 0.0002 0.0200 −0.0000 | 0.40 | 1.934 | 11 |
| 60 | Br 20 | 0.0037 0.0020 0.0196 | 2.21 | 11.191 | 11 |
| 61 | Br 21 | 0.0200 −0.0000 0.0000 | 0.62 | 2.793 | 11 |
| 62 | Br 21 | 0.0002 0.0200 −0.0000 | 1.85 | 9.489 | 11 |
| 63 | Br 21 | 0.0037 0.0020 0.0196 | 0.40 | 2.240 | 11 |
| 64 | Br 22 | 0.0200 −0.0000 0.0000 | 1.07 | 5.385 | 11 |
| 65 | Br 22 | 0.0002 0.0200 −0.0000 | 0.50 | 2.160 | 11 |
| 66 | Br 22 | 0.0037 0.0020 0.0196 | 0.96 | 4.971 | 11 |
| 67 | Er 23 | 0.0200 −0.0000 0.0000 | 1.74 | 8.538 | 11 |
| 68 | Er 23 | 0.0002 0.0200 −0.0000 | 1.68 | 8.043 | 12 |
| 69 | Er 23 | 0.0037 0.0020 0.0196 | 1.78 | 9.335 | 11 |
| 70 | Er 24 | 0.0200 −0.0000 0.0000 | 1.71 | 8.440 | 11 |
| 71 | Er 24 | 0.0002 0.0200 −0.0000 | 1.49 | 7.655 | 11 |
| 72 | Er 24 | 0.0037 0.0020 0.0196 | 1.85 | 9.357 | 11 |
| 73 | Pb 25 | 0.0200 −0.0000 0.0000 | 0.92 | 4.210 | 12 |
| 74 | Pb 25 | 0.0002 0.0200 −0.0000 | 0.76 | 4.010 | 11 |
| 75 | Pb 25 | 0.0037 0.0020 0.0196 | 1.36 | 5.712 | 11 |
| 76 | Pb 26 | 0.0200 −0.0000 0.0000 | 0.63 | 3.544 | 12 |
| 77 | Pb 26 | 0.0002 0.0200 −0.0000 | 0.77 | 3.649 | 11 |
| 78 | Pb 26 | 0.0037 0.0020 0.0196 | 0.60 | 4.335 | 12 |
| 79 | Li 1 | −0.0200 0.0000 −0.0000 | 0.17 | 0.874 | 11 |
| 80 | Li 1 | −0.0002 −0.0200 0.0000 | 0.22 | 0.672 | 11 |
| 81 | Li 1 | −0.0037 −0.0020 −0.0196 | 0.25 | 1.620 | 11 |
| 82 | Li 2 | −0.0200 0.0000 −0.0000 | 0.33 | 0.960 | 11 |
| 83 | Li 2 | −0.0002 −0.0200 0.0000 | 0.32 | 1.966 | 40 |
| 84 | Li 2 | −0.0037 −0.0020 −0.0196 | 0.34 | 0.481 | 40 |
| 85 | Al 3 | −0.0200 0.0000 −0.0000 | 3.01 | 14.888 | 11 |
| 86 | Al 3 | −0.0002 −0.0200 0.0000 | 2.37 | 12.338 | 11 |
| 87 | Al 3 | −0.0037 −0.0020 −0.0196 | 2.14 | 11.429 | 11 |
| 88 | Al 4 | −0.0200 0.0000 −0.0000 | 2.91 | 14.617 | 11 |
| 89 | Al 4 | −0.0002 −0.0200 0.0000 | 2.34 | 11.830 | 11 |
| 90 | Al 4 | −0.0037 −0.0020 −0.0196 | 2.60 | 12.729 | 11 |
| 91 | Br 5 | −0.0200 0.0000 −0.0000 | 0.39 | 2.210 | 11 |
| 92 | Br 5 | −0.0002 −0.0200 0.0000 | 0.83 | 4.396 | 12 |
| 93 | Br 5 | −0.0037 −0.0020 −0.0196 | 0.62 | 2.358 | 11 |
| 94 | Br 6 | −0.0200 0.0000 −0.0000 | 1.04 | 5.136 | 11 |
| 95 | Br 6 | −0.0002 −0.0200 0.0000 | 0.53 | 2.194 | 11 |
| 96 | Br 6 | −0.0037 −0.0020 −0.0196 | 1.02 | 5.089 | 11 |
| 97 | Br 7 | −0.0200 0.0000 −0.0000 | 1.47 | 7.638 | 11 |
| 98 | Br 7 | −0.0002 −0.0200 0.0000 | 1.26 | 6.041 | 11 |
| 99 | Br 7 | −0.0037 −0.0020 −0.0196 | 0.17 | 1.335 | 11 |
| 100 | Br 8 | −0.0200 0.0000 −0.0000 | 0.45 | 2.196 | 11 |
| 101 | Br 8 | −0.0002 −0.0200 0.0000 | 0.85 | 4.035 | 11 |
| 102 | Br 8 | −0.0037 −0.0020 −0.0196 | 1.09 | 5.984 | 11 |
| 103 | Br 9 | −0.0200 0.0000 −0.0000 | 0.84 | 4.243 | 11 |
| 104 | Br 9 | −0.0002 −0.0200 0.0000 | 0.52 | 2.579 | 11 |
| 105 | Br 9 | −0.0037 −0.0020 −0.0196 | 2.06 | 10.343 | 12 |
| 106 | Br 10 | −0.0200 0.0000 −0.0000 | 0.89 | 3.990 | 11 |
| 107 | Br 10 | −0.0002 −0.0200 0.0000 | 0.99 | 5.478 | 11 |
| 108 | Br 10 | −0.0037 −0.0020 −0.0196 | 0.39 | 2.008 | 11 |
| 109 | Br 11 | −0.0200 0.0000 −0.0000 | 0.55 | 2.460 | 11 |
| 110 | Br 11 | −0.0002 −0.0200 0.0000 | 1.08 | 5.831 | 11 |
| 111 | Br 11 | −0.0037 −0.0020 −0.0196 | 0.49 | 2.606 | 11 |
| 112 | Br 12 | −0.0200 0.0000 −0.0000 | 0.78 | 4.208 | 11 |
| 113 | Br 12 | −0.0002 −0.0200 0.0000 | 0.57 | 2.767 | 11 |
| 114 | Br 12 | −0.0037 −0.0020 −0.0196 | 1.13 | 5.211 | 11 |
| 115 | Br 13 | −0.0200 0.0000 −0.0000 | 0.92 | 4.400 | 11 |
| 116 | Br 13 | −0.0002 −0.0200 0.0000 | 1.24 | 5.546 | 12 |
| 117 | Br 13 | −0.0037 −0.0020 −0.0196 | 0.26 | 1.464 | 11 |
| 118 | Br 14 | −0.0200 0.0000 −0.0000 | 0.67 | 2.532 | 11 |
| 119 | Br 14 | −0.0002 −0.0200 0.0000 | 0.48 | 2.463 | 11 |
| 120 | Br 14 | −0.0037 −0.0020 −0.0196 | 1.25 | 5.328 | 11 |
| 121 | Br 15 | −0.0200 0.0000 −0.0000 | 0.92 | 4.372 | 11 |
| 122 | Br 15 | −0.0002 −0.0200 0.0000 | 0.56 | 2.355 | 11 |
| 123 | Br 15 | −0.0037 −0.0020 −0.0196 | 0.90 | 5.630 | 12 |
| 124 | Br 16 | −0.0200 0.0000 −0.0000 | 0.67 | 2.793 | 11 |
| 125 | Br 16 | −0.0002 −0.0200 0.0000 | 1.97 | 9.944 | 11 |
| 126 | Br 16 | −0.0037 −0.0020 −0.0196 | 0.22 | 1.927 | 11 |
| 127 | Br 17 | −0.0200 0.0000 −0.0000 | 1.53 | 7.608 | 11 |
| 128 | Br 17 | −0.0002 −0.0200 0.0000 | 1.13 | 5.957 | 12 |
| 129 | Br 17 | −0.0037 −0.0020 −0.0196 | 0.35 | 1.377 | 11 |
| 130 | Br 18 | −0.0200 0.0000 −0.0000 | 0.41 | 2.609 | 11 |
| 131 | Br 18 | −0.0002 −0.0200 0.0000 | 1.07 | 5.034 | 11 |
| 132 | Br 18 | −0.0037 −0.0020 −0.0196 | 0.66 | 3.886 | 11 |
| 133 | Br 19 | −0.0200 0.0000 −0.0000 | 0.42 | 2.713 | 11 |
| 134 | Br 19 | −0.0002 −0.0200 0.0000 | 0.55 | 2.682 | 11 |
| 135 | Br 19 | −0.0037 −0.0020 −0.0196 | 1.31 | 6.369 | 11 |
| 136 | Br 20 | −0.0200 0.0000 −0.0000 | 0.92 | 4.351 | 11 |
| 137 | Br 20 | −0.0002 −0.0200 0.0000 | 0.37 | 1.945 | 11 |
| 138 | Br 20 | −0.0037 −0.0020 −0.0196 | 2.12 | 10.486 | 11 |
| 139 | Br 21 | −0.0200 0.0000 −0.0000 | 0.51 | 2.879 | 12 |
| 140 | Br 21 | −0.0002 −0.0200 0.0000 | 1.81 | 8.812 | 11 |
| 141 | Br 21 | −0.0037 −0.0020 −0.0196 | 0.50 | 2.249 | 11 |
| 142 | Br 22 | −0.0200 0.0000 −0.0000 | 1.12 | 5.583 | 11 |
| 143 | Br 22 | −0.0002 −0.0200 0.0000 | 0.36 | 2.144 | 11 |
| 144 | Br 22 | −0.0037 −0.0020 −0.0196 | 1.01 | 4.874 | 11 |
| 145 | Er 23 | −0.0200 0.0000 −0.0000 | 1.70 | 8.533 | 11 |
| 146 | Er 23 | −0.0002 −0.0200 0.0000 | 1.54 | 7.953 | 11 |
| 147 | Er 23 | −0.0037 −0.0020 −0.0196 | 2.00 | 9.478 | 11 |
| 148 | Er 24 | −0.0200 0.0000 −0.0000 | 1.70 | 8.453 | 11 |
| 149 | Er 24 | −0.0002 −0.0200 0.0000 | 1.61 | 7.760 | 11 |
| 150 | Er 24 | −0.0037 −0.0020 −0.0196 | 1.89 | 9.222 | 11 |
| 151 | Pb 25 | −0.0200 0.0000 −0.0000 | 0.76 | 4.190 | 11 |
| 152 | Pb 25 | −0.0002 −0.0200 0.0000 | 0.87 | 4.172 | 11 |
| 153 | Pb 25 | −0.0037 −0.0020 −0.0196 | 0.87 | 5.428 | 11 |
| 154 | Pb 26 | −0.0200 0.0000 −0.0000 | 0.80 | 3.569 | 11 |
| 155 | Pb 26 | −0.0002 −0.0200 0.0000 | 0.67 | 3.528 | 11 |
| 156 | Pb 26 | −0.0037 −0.0020 −0.0196 | 1.20 | 4.589 | 11 |

## The run that the report quotes

```
DAV:   5    -0.475449861204E+03   -0.22207E-03   -0.49243E-03  2272   0.337E-01    0.117E-01
DAV:   6    -0.475449714087E+03    0.14712E-03   -0.12964E-03  2240   0.170E-01    0.801E-02
DAV:   7    -0.475449708335E+03    0.57521E-05   -0.17066E-04  2144   0.505E-02    0.646E-02
DAV:   8    -0.475449708563E+03   -0.22887E-06   -0.43250E-05  2112   0.276E-02    0.182E-02
DAV:   9    -0.475449716946E+03   -0.83830E-05   -0.72274E-06  1656   0.135E-02    0.785E-03
DAV:  10    -0.475449720809E+03   -0.38630E-05   -0.15688E-06  1096   0.846E-03    0.241E-03
DAV:  11    -0.475449720660E+03    0.14893E-06   -0.65546E-07   848   0.104E-02
   1 F= -.47544972E+03 E0= -.47544972E+03  d E =-.263388E-33
```

```
  FREE ENERGIE OF THE ION-ELECTRON SYSTEM (eV)
  ---------------------------------------------------
  free  energy   TOTEN  =      -475.44972066 eV

  energy  without entropy=     -475.44972066  energy(sigma->0) =     -475.44972066
 POSITION                                       TOTAL-FORCE (eV/Angst)
 -----------------------------------------------------------------------------------
      4.10825      1.83853      4.42724        -0.001167      0.005248      0.002045
      7.58358      0.99339      5.70669         0.003149     -0.002978      0.013287
      3.99047      4.25742      1.56547         0.299700     -0.042652     -0.023977
      4.26429      2.97435     13.53786        -0.003414     -0.003547      0.002497
      6.32684      0.54383      3.44122         0.000006     -0.001697      0.003108
      9.76487      2.49995     15.22235         0.000634      0.002868      0.001340
      6.09532      1.59340     13.58607        -0.002059      0.000080     -0.003107
      8.72122      6.72562     11.77382        -0.000429      0.001915     -0.007401
      5.17383      4.39260      3.58583        -0.038343     -0.009026     -0.059204
      1.72113      1.15088      8.37824         0.004660     -0.000991     -0.000623
      5.26414      2.17905      6.73751         0.000269     -0.005687     -0.001662
      6.44265      5.89298      6.80112        -0.003681     -0.000751      0.001387
      2.87894      4.94157      8.33564         0.001727      0.002582     -0.002536
      1.75506      3.20352      4.83034         0.008879      0.001832      0.007589
      5.31600      7.51808     10.01445         0.001202      0.005444     -0.008889
      4.93206      5.20248     13.72198         0.005352      0.003142     -0.009162
      2.18901      5.62333      1.52896        -0.132398      0.097327     -0.001009
      6.64916      3.82880     10.30020        -0.006945      0.002879     -0.007040
      2.95220      7.05614      5.05831        -0.005914      0.000783     -0.000548
      3.09284      2.79945     11.55155         0.003028     -0.000858     -0.000899
      3.40127      1.99423      1.42092        -0.020659     -0.030722     -0.002163
      8.47112      6.32425     15.51875        -0.080472     -0.028827      0.074722
      4.12753      7.29658      7.49210         0.001230     -0.000154      0.003484
      7.63331      6.19018      9.32302        -0.000252     -0.000475      0.006674
      0.50341      2.85766      2.35302        -0.042144     -0.000708     -0.007735
      7.78895      4.23319     12.91864         0.008042      0.004975      0.019820
 -----------------------------------------------------------------------------------
    total drift:                                0.006241     -0.002930      0.008386
```

Further known sources of error: the form of the fit or interpolation; the phonons' missing dipole–dipole term.
